# A search for the whole electrode reaction for S6: PtPb3Cl10

Its self-consistent runs, the preliminary ones and those for corrections included. Energies and band edges depend on the cutoff and k-points, and different programs and functionals share no zero
| Program | Functional | Cutoff (eV) | Cell | Å³/atom | k-points | Energy (eV) | Pressure (GPa) | Largest force (eV/Å) |
| --- | --- | --- | --- | --- | --- | --- | --- | --- |
| VASP | r2scan+rvv10 (spin) | 500 | Pb4Cl8 | 26.888 | 8 | −285.51118 |  | 0.0285 |
| VASP | r2scan+rvv10 | 600 | Pb4Cl8 | 25.829 | 6 | −285.58023 | −0.005 | 0.0029 |
| VASP | r2scan+rvv10 | 600 | Pb4Cl8 | 25.829 | 18 | −285.58314 | 0.064 | 0.0036 |
| VASP | r2scan+rvv10 (spin) | 500 | Pt2Pb2Cl12 | 25.897 | 7 | −297.76150 |  | 0.0985 |
| VASP | r2scan+rvv10 | 600 | Pt2Pb2Cl12 | 25.038 | 5 | −297.96430 | 0.009 | 0.0090 |
| VASP | r2scan+rvv10 | 600 | Pt2Pb2Cl12 | 25.010 | 5 | −297.96437 | 0.005 | 0.0007 |
| VASP | r2scan+rvv10 | 600 | Pt2Pb2Cl12 | 25.010 | 24 | −297.96611 | 0.079 | 0.0021 |
| VASP | r2scan+rvv10 (spin) | 500 | Li1Cl1 | 16.998 | 10 | −14.03082 |  | 0.0000 |
| VASP | r2scan+rvv10 | 600 | Li1Cl1 | 16.451 | 10 | −14.03993 | −0.006 | 0.0000 |
| VASP | r2scan+rvv10 | 600 | Li1Cl1 | 16.451 | 35 | −14.04104 | 0.012 | 0.0000 |
| VASP | r2scan+rvv10 (spin) | 500 | Li30Pb8 | 19.322 | 3 | −579.78256 |  | 0.0607 |
| VASP | r2scan+rvv10 | 600 | Li30Pb8 | 19.121 | 4 | −580.10904 | 0.015 | 0.0140 |
| VASP | r2scan+rvv10 | 600 | Li30Pb8 | 19.121 | 8 | −580.08050 | −0.079 | 0.0131 |
| VASP | r2scan+rvv10 (spin) | 500 | Li30Pt8 | 14.686 | 3 | −543.35881 |  | 0.0483 |
| VASP | r2scan+rvv10 | 600 | Li30Pt8 | 14.755 | 4 | −543.62608 | −0.034 | 0.0024 |
| VASP | r2scan+rvv10 | 600 | Li30Pt8 | 14.755 | 10 | −543.53619 | −0.092 | 0.0165 |
| VASP | r2scan+rvv10 (spin) | 500 | Li7Pb2 | 18.261 | 7 | −142.82864 |  | 0.0860 |
| VASP | r2scan+rvv10 | 600 | Li7Pb2 | 18.222 | 12 | −143.01987 | 0.019 | 0.0059 |
| VASP | r2scan+rvv10 | 600 | Li7Pb2 | 18.222 | 44 | −142.94920 | −0.069 | 0.0197 |
| VASP | r2scan+rvv10 (spin) | 500 | Li7Pt2 | 13.911 | 12 | −133.64301 |  | 0.1185 |
| VASP | r2scan+rvv10 | 600 | Li7Pt2 | 13.984 | 12 | −133.70101 | 0.044 | 0.0116 |
| VASP | r2scan+rvv10 | 600 | Li7Pt2 | 13.984 | 50 | −133.71482 | −0.206 | 0.0249 |
| VASP | r2scan+rvv10 (spin) | 500 | Li2Pt1 | 13.368 | 20 | −60.62685 |  | 0.0000 |
| VASP | r2scan+rvv10 | 600 | Li2Pt1 | 13.152 | 25 | −60.75527 | −0.032 | 0.0000 |
| VASP | r2scan+rvv10 (spin) | 500 | Li2Pt1 | 13.152 | 70 | −60.69817 |  | 0.0000 |
| VASP | r2scan+rvv10 | 500 | Li2Pt1 | 13.152 | 70 | −60.69817 |  | 0.0000 |
| VASP | r2scan+rvv10 | 600 | Li2Pt1 | 13.152 | 231 | −60.74931 | −0.143 | 0.0000 |

Further known sources of error: forms, sites, paths or phases that the search missed.
